# Adsorption in HSE06 for S1: Ba4SnW3O14

Its self-consistent runs, the preliminary ones and those for corrections included. Energies and band edges depend on the cutoff and k-points, and different programs and functionals share no zero. A gap that is reported also takes in k-points off these meshes
| Program | Functional | Cutoff (eV) | Cell | Å³/atom | k-points | Energy (eV) | Band edges on its mesh (eV) | Pressure (GPa) | Largest force (eV/Å) |
| --- | --- | --- | --- | --- | --- | --- | --- | --- | --- |
| Our DFT code | r2scan+rvv10 | 500 | Ba4Sn1W3O14 | 15.258 | 12 | −69049.03741 | 8.7145 11.7086 | −0.431 | 0.1227 |
| Our DFT code | r2scan+rvv10 | 500 | Ba4Sn1W3O14 | 15.211 | 12 | −69049.03926 | 8.7697 11.7649 | −0.004 | 0.0035 |
| Our DFT code | r2scan+rvv10 | 500 | Ba4Sn1W3O14 | 15.211 | 44 | −69049.03928 | 8.7681 11.7649 | −0.004 | 0.0034 |
| Our DFT code | r2scan+rvv10 | 500 | Ba8W6O28Sn2 | 35.916 | 4 | −138080.18750 | 1.6521 3.8275 | −0.270 | 0.8433 |
| Our DFT code | r2scan+rvv10 | 500 | Ba8W6O28Sn2 | 35.916 | 4 | −138080.63398 | 1.6911 3.6740 | −0.109 | 0.8723 |
| Our DFT code | r2scan+rvv10 (spin) | 500 | Ba8W6O28Sn2H1 | 35.118 | 4 | −138100.51136 | 2.9714 3.4482 | −0.058 | 1.6763 |
| Our DFT code | r2scan+rvv10 (spin) | 500 | Ba8W6O28Sn2H1 | 35.118 | 4 | −138100.88847 | 2.2206 3.2234 | −0.156 | 0.9158 |
| Our DFT code | r2scan+rvv10 (spin) | 500 | Ba8W6O28Sn2H1 | 35.118 | 4 | −138100.73999 | 3.6625 3.8505 | 0.159 | 1.5975 |
| Our DFT code | r2scan+rvv10 (spin) | 500 | Ba8W6O28Sn2H1 | 35.118 | 4 | −138100.73999 | 3.6624 3.8504 | 0.159 | 1.5975 |
| Our DFT code | r2scan+rvv10 (spin) | 500 | Ba8W6O28Sn2H1 | 35.118 | 4 | −138101.93045 | 2.1703 3.3004 | −0.173 | 0.8489 |
| Our DFT code | r2scan+rvv10 (spin) | 500 | Ba8W6O28Sn2H1 | 35.118 | 10 | −138100.89499 | 2.2223 3.1910 | −0.156 | 0.9135 |
| Our DFT code | r2scan+rvv10 | 500 | Ba8W6O28Sn2 | 35.916 | 10 | −138080.63685 | 1.6957 3.6747 | −0.110 | 0.8732 |
| Our DFT code | r2scan+rvv10 | 500 | Ba8W6O28Sn2 | 35.916 | 4 | −138085.39442 | 1.7249 3.7588 | −0.334 | 0.9379 |
| Our DFT code | r2scan+rvv10 | 500 | Ba8W6O28Sn2 | 35.916 | 4 | −138080.63398 | 1.6910 3.6740 | −0.109 | 0.8722 |
| Our DFT code | r2scan+rvv10 | 500 | Ba8W6O28Sn2 | 35.916 | 10 | −138085.39612 | 1.7256 3.7511 | −0.335 | 0.9420 |
| Our DFT code | r2scan+rvv10 | 500 | H2 | 975.000 | 1 | −31.80139 | −10.7587 0.1264 | 0.000 | 0.0089 |
